# Excerpts of the magnetic runs: Sr3V5F26 (part 3 of 4)

These runs are our DFT code's, and start from VASP's structure. Unless another functional is named they are based on r²SCAN, with a Hubbard U where the polymorph has one.

The nominal charges in Sr3V5F26 are Sr +2, V +4 and F -1.

Starting structure, polymorph S33, as r²SCAN+rVV10 relaxed it
atoms  volume (Å³ an atom)
34     13.477

Our DFT code, linear response in r²SCAN+U, polymorph S33, in a first state, with U in = V 4.0 eV, cell repeated 2×1×1
Crystal: 68 atoms, lattice volume = 916.408 Å³
V (atom 26 and its equivalents): n₀ = 2.8250, χ₀ = -0.3019 eV⁻¹, χ = -0.1197 eV⁻¹, U = 5.043 eV
V (atom 27 and its equivalents): n₀ = 2.8090, χ₀ = -0.3021 eV⁻¹, χ = -0.1198 eV⁻¹, U = 5.039 eV
V (atom 28 and its equivalents): n₀ = 2.8150, χ₀ = -0.3050 eV⁻¹, χ = -0.1194 eV⁻¹, U = 5.096 eV
V (atom 29 and its equivalents): n₀ = 2.8205, χ₀ = -0.2999 eV⁻¹, χ = -0.1203 eV⁻¹, U = 4.974 eV
V (atom 30 and its equivalents): n₀ = 2.8444, χ₀ = -0.3068 eV⁻¹, χ = -0.1189 eV⁻¹, U = 5.150 eV

Our DFT code, linear response in r²SCAN+U, polymorph S33, in the lowest state of the search below, with U in = V 5.06 eV, cell repeated 2×1×1
Crystal: 68 atoms, lattice volume = 916.408 Å³
V (atom 26 and its equivalents): n₀ = 2.7871, χ₀ = -0.2934 eV⁻¹, χ = -0.1184 eV⁻¹, U = 5.039 eV
V (atom 27 and its equivalents): n₀ = 2.7707, χ₀ = -0.2931 eV⁻¹, χ = -0.1184 eV⁻¹, U = 5.034 eV
V (atom 28 and its equivalents): n₀ = 2.7773, χ₀ = -0.2965 eV⁻¹, χ = -0.1181 eV⁻¹, U = 5.093 eV
V (atom 29 and its equivalents): n₀ = 2.7819, χ₀ = -0.2909 eV⁻¹, χ = -0.1189 eV⁻¹, U = 4.970 eV
V (atom 30 and its equivalents): n₀ = 2.8068, χ₀ = -0.2984 eV⁻¹, χ = -0.1177 eV⁻¹, U = 5.148 eV

U by element, polymorph S33. The U used comes from the state before the last search, as the mean over that element's sites, and the last column is how far it moves when recalculated in that search's lowest state
element  U used (eV)  from             change (eV)
V        5.06         linear response  0.0

Occupation-matrix control in r²SCAN+U, polymorph S33, V with 1 electrons: 5 of 5 starts converged (the shell has 5 high-spin fillings), and the lowest 5 are listed
start            above lowest (eV an ion)  gap (eV)  moments (μB)
↑ xz, ↓ none     0.0000                    3.28      V |m| 0.78 to 0.80
↑ yz, ↓ none     0.0000                    3.28      V |m| 0.78 to 0.80
↑ x2-y2, ↓ none  0.0000                    3.28      V |m| 0.78 to 0.80
↑ z2, ↓ none     0.0000                    3.28      V |m| 0.78 to 0.80
↑ xy, ↓ none     0.0547                    2.87      V |m| 0.78 to 0.79

Our DFT code, U-ramping in r²SCAN+U, polymorph S33 (some columns)
ramp step   1: up U = 0.0000 eV  F+E_penalty+E_count = -46345.90922585 eV  (n_scf = 29, accepted)
ramp step   2: up U = 0.2500 eV  F+E_penalty+E_count = -46344.95024384 eV  (n_scf = 14, accepted)
ramp step   3: up U = 0.5000 eV  F+E_penalty+E_count = -46343.99555483 eV  (n_scf = 14, accepted)
ramp step   4: up U = 1.0000 eV  F+E_penalty+E_count = -46342.09826230 eV  (n_scf = 17, accepted)
ramp step   5: up U = 1.5000 eV  F+E_penalty+E_count = -46340.21642200 eV  (n_scf = 18, accepted)
ramp step   6: up U = 2.2500 eV  F+E_penalty+E_count = -46337.42194896 eV  (n_scf = 21, accepted)
ramp step   7: up U = 3.0000 eV  F+E_penalty+E_count = -46334.66128179 eV  (n_scf = 21, accepted)
ramp step   8: up U = 3.7500 eV  F+E_penalty+E_count = -46331.93470322 eV  (n_scf = 22, accepted)
ramp step   9: up U = 4.5000 eV  F+E_penalty+E_count = -46329.24272878 eV  (n_scf = 23, accepted)
ramp step  10: up U = 5.0600 eV  F+E_penalty+E_count = -46327.25566339 eV  (n_scf = 22, accepted)

The routes to the ground state at that U, polymorph S33. Each is named for its start, which the run is free to leave. The fillings tried have the nominal charge's count of electrons, or one within an electron of it. Where none of them beat the state that the search began with, an element's lowest filling is that state's
route                          E (eV)        gap (eV)  moments (μB)
lowest of all                  -46327.25566  3.282     V +0.78,+0.79,+0.78,+0.80,+0.78
each element's lowest filling  -46327.25566  3.282     V +0.78,+0.79,+0.78,+0.80,+0.78
Our code's search              -46327.25566  3.282     V +0.78,+0.79,+0.78,+0.80,+0.78
U-ramping                      -46327.25566  3.282     V +0.78,+0.79,+0.78,+0.80,+0.78

Unlike fillings after relaxation of the cell and atoms in r²SCAN+U+D4, polymorph S33. The spin orders are calculated on filling 1
state      atoms  volume (Å³ an atom)  space group  E (eV)        gap (eV)  moments (μB)
filling 1  34     13.946               P1           -46328.86287  3.325     V +0.79,+0.80,+0.78,+0.79,+0.78
filling 2  34     13.946               P1           -46328.69159  3.0       V +0.79,+0.80,+0.78,+0.79,+0.78

The same in HSE06+D4, polymorph S33
state      E (eV)        gap (eV)  moments (μB)
filling 1  -46249.44046  3.271     V +0.76,+0.77,+0.75,+0.77,+0.75
filling 2  -46249.35148  3.177     V +0.77,+0.77,+0.75,+0.77,+0.75

The primitive cell to which the supercells and wavevectors below refer, and its spins, polymorph S33
a =   5.4262  -0.0719  -0.0224  (Å; length 5.427)
b =  -2.0796   8.8774   0.0655  (Å; length 9.118)
c =  -0.2735  -3.4819   9.8526  (Å; length 10.453)
element  fractional position   moment (μB)
V        0.7802 0.4581 0.7776  +0.79
V        0.9499 0.0751 0.7202  +0.80
V        0.8383 0.8349 0.1706  +0.78
V        0.6349 0.2063 0.1777  +0.80
V        0.4729 0.7209 0.4548  +0.78

Collinear spin orders in r²SCAN+U, polymorph S33: the lowest 14 of 33, each against parallel spins in its own supercell (rows of the matrix on the primitive cell)
supercell    spins       above parallel (meV a primitive cell)  gap (eV)
100/011/002  uuddddduuu  -0.465                                 3.34
100/010/001  uuudu       -0.415                                 3.34
110/020/001  uduuududdd  -0.179                                 3.38
200/010/001  uddudduudu  -0.167                                 3.37
100/011/002  uduuududdd  -0.080                                 3.34
101/010/002  uddudduudu  -0.033                                 3.37
100/020/001  uduuududdd  -0.019                                 3.34
101/011/002  uduuududdd  -0.018                                 3.37
100/010/002  uddudduudu  0.040                                  3.34
100/010/001  uddud       0.093                                  3.34
100/011/002  uududddudu  0.247                                  3.33
110/020/001  uududddudu  0.477                                  3.36
100/010/001  udddd       0.563                                  3.31
101/010/002  uddddduuuu  0.596                                  3.34

The order that is called the lowest from here on, polymorph S33
uuddddduuu in 100/011/002


Our DFT code, HSE06, polymorph S33, the lowest order, run in supercell 100/011/002
Crystal: 68 atoms, lattice volume = 948.313 Å³
Magnetization: 0.0000 μB (277.0000 up, 277.0000 down)
Absolute magnetization: 11.4870 μB (∫|ρ↑−ρ↓|, with the PAW one-centre terms)
E sigma→0 (E₀):  -92492.856461 eV

Our DFT code, HSE06, polymorph S33, a rival (uuudu in 100/010/001), run in supercell 100/011/002
Crystal: 68 atoms, lattice volume = 948.313 Å³
Magnetization: 6.0000 μB (280.0000 up, 274.0000 down)
Absolute magnetization: 11.4856 μB (∫|ρ↑−ρ↓|, with the PAW one-centre terms)
E sigma→0 (E₀):  -92492.856381 eV

That rival above the lowest order, polymorph S33. It is the closest among the orders that fit one supercell with the lowest, kept their moments before the hybrid and differ from it in the fitted pairs' alignments. The hybrid's difference is rounded to a hundredth of a meV
functional  meV a primitive cell
r²SCAN+U    0.050
HSE06       0.040



The lowest order after its own relaxation in r²SCAN+U+D4, polymorph S33. A supercell has its own k-mesh, so this energy doesn't compare with the primitive cell's
state         atoms  volume (Å³ an atom)  space group  E (eV)       gap (eV)  moments (μB)
lowest order  68     13.944               P1           -92657.7272  3.356     V |m| 0.77 to 0.80


Our DFT code, the lowest of the runs with spin–orbit coupling, polymorph S33. Fully relativistic potentials give this energy a zero of its own.
  R²SCAN+U gives a shell that isn't half full too little orbital moment, in an f shell by several times, so its orbital and total
  moments here are unreliable
Magnetization: |M| = 0.0000 μB,  M = (+0.0000, +0.0000, +0.0000) μB
E sigma→0 (E₀):  -92617.695114 eV
--- Hubbard shell moments (per corrected site; Tr N in electrons; μ in μ_B) ---
  shell 0 (V): Tr N=2.7758  μ_S=(-0.5626, +0.8432, +0.0919)  μ_L=(+0.0091, -0.0178, +0.0023)  μ=(-0.5535, +0.8254, +0.0943)
  shell 1 (V): Tr N=2.7587  μ_S=(-0.5621, +0.8423, +0.0919)  μ_L=(+0.0126, -0.0212, -0.0016)  μ=(-0.5495, +0.8211, +0.0903)
  shell 2 (V): Tr N=2.7747  μ_S=(+0.5663, -0.8487, -0.0926)  μ_L=(-0.0125, +0.0171, +0.0046)  μ=(+0.5538, -0.8317, -0.0880)
  shell 3 (V): Tr N=2.7673  μ_S=(+0.5546, -0.8310, -0.0907)  μ_L=(-0.0137, +0.0214, +0.0022)  μ=(+0.5409, -0.8095, -0.0885)
  shell 4 (V): Tr N=2.7839  μ_S=(+0.5756, -0.8627, -0.0941)  μ_L=(-0.0111, +0.0180, +0.0014)  μ=(+0.5645, -0.8447, -0.0927)
  (the other shells' lines are left out)



Our DFT code, high-frequency dielectric tensor by linear response in HSE06, polymorph S33, and the hybrid's share of exact exchange
  2.307   -0.000   -0.005
 -0.000    2.359    0.000
 -0.005    0.000    2.366
3 / trace = 3 / 7.033 = 0.427

On the structure relaxed in r2SCAN+EpsX+D4, polymorph S33 (68 atoms, P1, 13.555 Å³ an atom). The gaps are between the points of a coarse k-mesh, and so are upper limits
method and order                E (eV)        gap (eV)  net moment (μB)  moments (μB)
r2SCAN+EpsX+D4, lowest order    -92630.82787  7.438     0.0              V |m| 0.75 to 0.77
r2SCAN+EpsX+D4, parallel spins  -92630.82274  7.388     10.0             V |m| 0.75 to 0.77
HSE06+D4, lowest order          -92498.78293  3.326     0.0              V |m| 0.72 to 0.75

The lowest order's own cell after that relaxation, and its moments over 0.3 μB, polymorph S33
a =   5.4083  -0.0651  -0.0161  (Å; length 5.409)
b =  -2.3289   5.3035   9.8022  (Å; length 11.386)
c =   1.7980 -12.1945   9.7002  (Å; length 15.685)
element  fractional position   moment (μB)
V        0.7773 0.6170 0.1596  +0.76
V        0.9482 0.3974 0.3236  +0.77
V        0.8379 0.5025 0.6686  -0.75
V        0.6366 0.1926 0.9850  -0.77
V        0.4762 0.5884 0.8663  -0.75
V        0.7773 0.1170 0.6596  -0.76
V        0.9482 0.8974 0.8236  -0.77
V        0.8379 0.0025 0.1686  +0.75
V        0.6366 0.6926 0.4850  +0.77
V        0.4762 0.0884 0.3663  +0.75

Starting structure, polymorph S42, as r²SCAN+rVV10 relaxed it
atoms  volume (Å³ an atom)
34     13.560

Our DFT code, linear response in r²SCAN+U, polymorph S42, in a first state, with U in = V 4.0 eV, cell repeated 2×1×1
Crystal: 68 atoms, lattice volume = 922.068 Å³
V (atom 26 and its equivalents): n₀ = 2.8203, χ₀ = -0.2986 eV⁻¹, χ = -0.1199 eV⁻¹, U = 4.990 eV
V (atom 27 and its equivalents): n₀ = 2.8070, χ₀ = -0.3041 eV⁻¹, χ = -0.1196 eV⁻¹, U = 5.073 eV
V (atom 28 and its equivalents): n₀ = 2.8145, χ₀ = -0.3028 eV⁻¹, χ = -0.1194 eV⁻¹, U = 5.075 eV
V (atom 29 and its equivalents): n₀ = 2.8221, χ₀ = -0.3005 eV⁻¹, χ = -0.1202 eV⁻¹, U = 4.993 eV
V (atom 30 and its equivalents): n₀ = 2.8448, χ₀ = -0.3063 eV⁻¹, χ = -0.1188 eV⁻¹, U = 5.154 eV

Our DFT code, linear response in r²SCAN+U, polymorph S42, in the lowest state of the search below, with U in = V 5.06 eV, cell repeated 2×1×1
Crystal: 68 atoms, lattice volume = 922.068 Å³
V (atom 26 and its equivalents): n₀ = 2.7821, χ₀ = -0.2898 eV⁻¹, χ = -0.1185 eV⁻¹, U = 4.987 eV
V (atom 27 and its equivalents): n₀ = 2.7687, χ₀ = -0.2953 eV⁻¹, χ = -0.1183 eV⁻¹, U = 5.068 eV
V (atom 28 and its equivalents): n₀ = 2.7768, χ₀ = -0.2942 eV⁻¹, χ = -0.1180 eV⁻¹, U = 5.072 eV
V (atom 29 and its equivalents): n₀ = 2.7838, χ₀ = -0.2917 eV⁻¹, χ = -0.1188 eV⁻¹, U = 4.988 eV
V (atom 30 and its equivalents): n₀ = 2.8072, χ₀ = -0.2979 eV⁻¹, χ = -0.1175 eV⁻¹, U = 5.152 eV

U by element, polymorph S42. The U used comes from the state before the last search, as the mean over that element's sites, and the last column is how far it moves when recalculated in that search's lowest state
element  U used (eV)  from             change (eV)
V        5.06         linear response  -0.01

Occupation-matrix control in r²SCAN+U, polymorph S42, V with 1 electrons: 5 of 5 starts converged (the shell has 5 high-spin fillings), and the lowest 5 are listed
start            above lowest (eV an ion)  gap (eV)  moments (μB)
↑ xz, ↓ none     0.0000                    3.34      V |m| 0.77 to 0.79
↑ yz, ↓ none     0.0000                    3.34      V |m| 0.77 to 0.79
↑ x2-y2, ↓ none  0.0000                    3.34      V |m| 0.77 to 0.79
↑ z2, ↓ none     0.0000                    3.34      V |m| 0.77 to 0.79
↑ xy, ↓ none     0.0679                    2.99      V |m| 0.77 to 0.79

Our DFT code, U-ramping in r²SCAN+U, polymorph S42 (some columns)
ramp step   1: up U = 0.0000 eV  F+E_penalty+E_count = -46345.91965551 eV  (n_scf = 46, accepted)
ramp step   2: up U = 0.2500 eV  F+E_penalty+E_count = -46344.96186457 eV  (n_scf = 17, accepted)
ramp step   3: up U = 0.5000 eV  F+E_penalty+E_count = -46344.00810270 eV  (n_scf = 18, accepted)
ramp step   4: up U = 1.0000 eV  F+E_penalty+E_count = -46342.11219692 eV  (n_scf = 20, accepted)
ramp step   5: up U = 1.5000 eV  F+E_penalty+E_count = -46340.23139958 eV  (n_scf = 21, accepted)
ramp step   6: up U = 2.2500 eV  F+E_penalty+E_count = -46337.43819557 eV  (n_scf = 22, accepted)
ramp step   7: up U = 3.0000 eV  F+E_penalty+E_count = -46334.67865732 eV  (n_scf = 22, accepted)
ramp step   8: up U = 3.7500 eV  F+E_penalty+E_count = -46331.95318162 eV  (n_scf = 23, accepted)
ramp step   9: up U = 4.5000 eV  F+E_penalty+E_count = -46329.26233924 eV  (n_scf = 24, accepted)
ramp step  10: up U = 5.0600 eV  F+E_penalty+E_count = -46327.27615542 eV  (n_scf = 23, accepted)

The routes to the ground state at that U, polymorph S42. Each is named for its start, which the run is free to leave. The fillings tried have the nominal charge's count of electrons, or one within an electron of it. Where none of them beat the state that the search began with, an element's lowest filling is that state's
route                          E (eV)        gap (eV)  moments (μB)
lowest of all                  -46327.27777  3.365     V -0.77,+0.79,+0.78,+0.79,+0.78
each element's lowest filling  -46327.27615  3.341     V +0.77,+0.79,+0.78,+0.79,+0.78
Our code's search              -46327.27777  3.365     V -0.77,+0.79,+0.78,+0.79,+0.78
U-ramping                      -46327.27616  3.341     V +0.77,+0.79,+0.78,+0.79,+0.78

Unlike fillings after relaxation of the cell and atoms in r²SCAN+U+D4, polymorph S42. The spin orders are calculated on filling 1
state      atoms  volume (Å³ an atom)  space group  E (eV)        gap (eV)  moments (μB)
filling 1  34     14.268               P1           -46328.84783  3.363     V +0.78,+0.80,+0.78,+0.80,+0.79
filling 2  34     14.317               P1           -46328.68087  3.17      V +0.78,+0.80,+0.79,+0.80,+0.79

The same in HSE06+D4, polymorph S42
state      E (eV)        gap (eV)  moments (μB)
filling 1  -46249.53125  3.316     V +0.75,+0.77,+0.75,+0.77,+0.76
filling 2  -46249.39623  3.273     V +0.75,+0.77,+0.76,+0.77,+0.76

The primitive cell to which the supercells and wavevectors below refer, and its spins, polymorph S42
a =   5.6960  -0.0389   0.0311  (Å; length 5.696)
b =  -2.1666   8.5503   0.0658  (Å; length 8.821)
c =  -0.9403  -3.8584   9.9380  (Å; length 10.702)
element  fractional position   moment (μB)
V        0.9748 0.4434 0.7465  +0.78
V        0.1716 0.0602 0.7205  +0.80
V        0.9996 0.8295 0.1667  +0.78
V        0.7905 0.1941 0.1631  +0.80
V        0.7030 0.7078 0.4421  +0.79

Collinear spin orders in r²SCAN+U, polymorph S42: the lowest 14 of 35, each against parallel spins in its own supercell (rows of the matrix on the primitive cell)
supercell    spins       above parallel (meV a primitive cell)  gap (eV)
100/010/002  uuuuuddddd  0.175                                  3.36
100/020/001  uududddudu  0.182                                  3.38
101/011/002  uduudduddu  0.203                                  3.41
200/010/001  udduuduudd  0.351                                  3.39
100/011/002  uududddudu  0.391                                  3.37
110/020/001  uduudduddu  0.403                                  3.41
100/010/001  udddd       0.579                                  3.39
101/010/002  uuuddddduu  0.642                                  3.42
100/010/001  uuddu       1.136                                  3.36
100/010/001  uuudu       1.449                                  3.36
101/011/002  ududdduduu  1.491                                  3.40
100/010/001  uuddd       1.555                                  3.36
101/010/002  ududdduduu  1.601                                  3.39
101/011/002  uuuuuddddd  1.688                                  3.43

The order that is called the lowest from here on, polymorph S42
uuuuu in 100/010/001


Our DFT code, HSE06, polymorph S42, the lowest order, run in supercell 100/010/002
Crystal: 68 atoms, lattice volume = 970.245 Å³
Magnetization: 10.0000 μB (282.0000 up, 272.0000 down)
Absolute magnetization: 11.4489 μB (∫|ρ↑−ρ↓|, with the PAW one-centre terms)
E sigma→0 (E₀):  -92493.173914 eV

Our DFT code, HSE06, polymorph S42, a rival (uuuuuddddd in 100/010/002), run in supercell 100/010/002
Crystal: 68 atoms, lattice volume = 970.245 Å³
Magnetization: 0.0000 μB (277.0000 up, 277.0000 down)
Absolute magnetization: 11.4474 μB (∫|ρ↑−ρ↓|, with the PAW one-centre terms)
E sigma→0 (E₀):  -92493.173765 eV

That rival above the lowest order, polymorph S42. It is the closest among the orders that fit one supercell with the lowest, kept their moments before the hybrid and differ from it in the fitted pairs' alignments. The hybrid's difference is rounded to a hundredth of a meV
functional  meV a primitive cell
r²SCAN+U    0.175
HSE06       0.070

Classical Monte Carlo on the fitted couplings, without anisotropy, polymorph S42. Those that aren't determined keep the damped fit's own values. The order parameter m is the root of the spins' share in their strongest wavevector, and the other columns are the largest cell's. χ is from the net moment's mean square with nothing subtracted, so in a cell with a net moment it grows with the cell
T (K)  m, 480 spins  m, 960 spins  m, 3840 spins  C (k_B a spin)  χ (μB/T a spin)  net moment / saturation  wavevector
0.286  0.892         0.890         0.882          1.21            1.46e+03         0.882                    0 0 0
0.38   0.851         0.849         0.838          0.92            991              0.838                    0 0 0
0.504  0.794         0.788         0.777          1.34            642              0.777                    0 0 0
0.668  0.702         0.694         0.680          1.47            370              0.679                    0 0 0
0.887  0.524         0.499         0.460          1.54            128              0.459                    0 0 0
1.18   0.280         0.220         0.129          1.05            2.86             0.074                    0 0 0.125
1.56   0.231         0.174         0.097          0.82            0.715            0.042                    0.083 0 0.125
2      0.212         0.160         0.087          0.89            0.388            0.035                    0 0 0.125

Peaks in that Monte Carlo, polymorph S42
spins  peak of m's variance (K)  maximum of smoothed C (K)  its height (k_B a spin)
480    0.95                      0.952                      1.43
960    0.96                      0.952                      1.40
3840   0.95                      0.952                      1.64
peak of m's variance for 8 sets of couplings drawn from the fit's errors, each cooled through half as many temperatures, 480 spins (K): 1.36, 1.05, 0.74, 0.82, 1.01, 1.1, 0.7, 1.04
their standard deviation (K): 0.22
m at the lowest temperature (0.08 K), from the smallest cell to the largest: 0.971, 0.971, 0.969
the largest cell's strongest wavevector at the 35 temperatures below the peak: 0 0 0 at 35
its highest m there: 0.969

The lowest order after its own relaxation in r²SCAN+U+D4, polymorph S42
state         atoms  volume (Å³ an atom)  space group  E (eV)        gap (eV)  moments (μB)
lowest order  34     14.268               P1           -46328.84783  3.363     V +0.78,+0.80,+0.78,+0.80,+0.79


Our DFT code, the lowest of the runs with spin–orbit coupling, polymorph S42. Fully relativistic potentials give this energy a zero of its own.
  R²SCAN+U gives a shell that isn't half full too little orbital moment, in an f shell by several times, so its orbital and total
  moments here are unreliable
Magnetization: |M| = 4.9980 μB,  M = (-2.8584, +4.0994, +0.0745) μB
E sigma→0 (E₀):  -46308.859237 eV
--- Hubbard shell moments (per corrected site; Tr N in electrons; μ in μ_B) ---
  shell 0 (V): Tr N=2.7775  μ_S=(-0.5812, +0.8336, +0.0152)  μ_L=(+0.0110, -0.0198, +0.0002)  μ=(-0.5702, +0.8138, +0.0154)
  shell 1 (V): Tr N=2.7561  μ_S=(-0.5790, +0.8303, +0.0150)  μ_L=(+0.0138, -0.0198, -0.0010)  μ=(-0.5652, +0.8105, +0.0140)
  shell 2 (V): Tr N=2.7688  μ_S=(-0.5809, +0.8330, +0.0152)  μ_L=(+0.0176, -0.0147, +0.0012)  μ=(-0.5633, +0.8183, +0.0164)
  shell 3 (V): Tr N=2.7654  μ_S=(-0.5769, +0.8274, +0.0150)  μ_L=(+0.0133, -0.0193, -0.0000)  μ=(-0.5636, +0.8082, +0.0150)
  shell 4 (V): Tr N=2.8009  μ_S=(-0.5997, +0.8601, +0.0156)  μ_L=(+0.0126, -0.0166, -0.0005)  μ=(-0.5871, +0.8435, +0.0151)



Our DFT code, high-frequency dielectric tensor by linear response in HSE06, polymorph S42, and the hybrid's share of exact exchange
  2.286   -0.016   -0.001
 -0.016    2.310    0.003
 -0.001    0.003    2.319
3 / trace = 3 / 6.916 = 0.434

On the structure relaxed in r2SCAN+EpsX+D4, polymorph S42 (34 atoms, P1, 13.849 Å³ an atom). The gaps are between the points of a coarse k-mesh, and so are upper limits
method and order              E (eV)        gap (eV)  net moment (μB)  moments (μB)
r2SCAN+EpsX+D4, lowest order  -46314.97896  7.551     5.0              V +0.75,+0.77,+0.75,+0.77,+0.76
HSE06+D4, lowest order        -46249.51508  3.315     5.0              V +0.73,+0.75,+0.73,+0.75,+0.74

The lowest order's own cell after that relaxation, and its moments over 0.3 μB, polymorph S42
a =   5.6527  -0.0313   0.0353  (Å; length 5.653)
b =  -2.1394   8.4511   0.0632  (Å; length 8.718)
c =  -0.9301  -3.8163   9.8297  (Å; length 10.585)
element  fractional position   moment (μB)
V        0.9754 0.4443 0.7467  +0.75
V        0.1695 0.0600 0.7203  +0.77
V        0.9996 0.8282 0.1667  +0.75
V        0.7924 0.1945 0.1636  +0.77
V        0.7031 0.7083 0.4420  +0.76

Starting structure, polymorph S6, as r²SCAN+rVV10 relaxed it
atoms  volume (Å³ an atom)
34     13.172

Our DFT code, linear response in r²SCAN+U, polymorph S6, in a first state, with U in = V 4.0 eV, cell repeated 2×1×1
Crystal: 68 atoms, lattice volume = 895.715 Å³
V (atom 26 and its equivalents): n₀ = 2.8067, χ₀ = -0.3021 eV⁻¹, χ = -0.1196 eV⁻¹, U = 5.051 eV
V (atom 27 and its equivalents): n₀ = 2.8045, χ₀ = -0.3029 eV⁻¹, χ = -0.1202 eV⁻¹, U = 5.021 eV
V (atom 28 and its equivalents): n₀ = 2.8068, χ₀ = -0.3021 eV⁻¹, χ = -0.1197 eV⁻¹, U = 5.044 eV
V (atom 29 and its equivalents): n₀ = 2.8242, χ₀ = -0.3022 eV⁻¹, χ = -0.1202 eV⁻¹, U = 5.009 eV
V (atom 30 and its equivalents): n₀ = 2.8184, χ₀ = -0.3032 eV⁻¹, χ = -0.1201 eV⁻¹, U = 5.025 eV

Our DFT code, linear response in r²SCAN+U, polymorph S6, in the lowest state of the search below, with U in = V 5.03 eV, cell repeated 2×1×1
Crystal: 68 atoms, lattice volume = 895.715 Å³
V (atom 26 and its equivalents): n₀ = 2.7695, χ₀ = -0.2933 eV⁻¹, χ = -0.1183 eV⁻¹, U = 5.045 eV
V (atom 27 and its equivalents): n₀ = 2.7667, χ₀ = -0.2936 eV⁻¹, χ = -0.1187 eV⁻¹, U = 5.016 eV
V (atom 28 and its equivalents): n₀ = 2.7696, χ₀ = -0.2934 eV⁻¹, χ = -0.1184 eV⁻¹, U = 5.039 eV
V (atom 29 and its equivalents): n₀ = 2.7869, χ₀ = -0.2934 eV⁻¹, χ = -0.1188 eV⁻¹, U = 5.007 eV
V (atom 30 and its equivalents): n₀ = 2.7809, χ₀ = -0.2943 eV⁻¹, χ = -0.1188 eV⁻¹, U = 5.021 eV

U by element, polymorph S6. The U used comes from the state before the last search, as the mean over that element's sites, and the last column is how far it moves when recalculated in that search's lowest state
element  U used (eV)  from             change (eV)
V        5.03         linear response  0.0

Occupation-matrix control in r²SCAN+U, polymorph S6, V with 1 electrons: 5 of 5 starts converged, and the lowest 5 end within 1 meV an ion of each other
above lowest (eV an ion)  gap (eV)  moments (μB)
0.0000                    3.33      V |m| 0.78 to 0.79

Our DFT code, U-ramping in r²SCAN+U, polymorph S6 (some columns)
ramp step   1: up U = 0.0000 eV  F+E_penalty+E_count = -46345.98587551 eV  (n_scf = 36, accepted)
ramp step   2: up U = 0.2500 eV  F+E_penalty+E_count = -46345.02670682 eV  (n_scf = 18, accepted)
ramp step   3: up U = 0.5000 eV  F+E_penalty+E_count = -46344.07283907 eV  (n_scf = 18, accepted)
ramp step   4: up U = 1.0000 eV  F+E_penalty+E_count = -46342.17913956 eV  (n_scf = 21, accepted)
ramp step   5: up U = 1.5000 eV  F+E_penalty+E_count = -46340.30254999 eV  (n_scf = 22, accepted)
ramp step   6: up U = 2.2500 eV  F+E_penalty+E_count = -46337.51787883 eV  (n_scf = 23, accepted)
ramp step   7: up U = 3.0000 eV  F+E_penalty+E_count = -46334.76861786 eV  (n_scf = 24, accepted)
ramp step   8: up U = 3.7500 eV  F+E_penalty+E_count = -46332.05469873 eV  (n_scf = 24, accepted)
ramp step   9: up U = 4.5000 eV  F+E_penalty+E_count = -46329.37648486 eV  (n_scf = 25, accepted)
ramp step  10: up U = 5.0300 eV  F+E_penalty+E_count = -46327.50571488 eV  (n_scf = 24, accepted)

The routes to the ground state at that U, polymorph S6. Each is named for its start, which the run is free to leave. The fillings tried have the nominal charge's count of electrons, or one within an electron of it. Where none of them beat the state that the search began with, an element's lowest filling is that state's
route                          E (eV)        gap (eV)  moments (μB)
lowest of all                  -46327.50732  3.42      V +0.79,+0.79,-0.78,-0.78,+0.79
each element's lowest filling  -46327.50571  3.326     V +0.79,+0.79,+0.78,+0.79,+0.79
Our code's search              -46327.50732  3.42      V +0.79,+0.79,-0.78,-0.78,+0.79
U-ramping                      -46327.50571  3.326     V +0.79,+0.79,+0.78,+0.79,+0.79

The state that goes on, after relaxation of the cell and atoms in r²SCAN+U+D4, polymorph S6
state      atoms  volume (Å³ an atom)  space group  E (eV)        gap (eV)  moments (μB)
filling 1  34     13.769               P1           -46329.07655  3.301     V +0.80,+0.80,+0.79,+0.79,+0.80

The primitive cell to which the supercells and wavevectors below refer, and its spins, polymorph S6
a =   5.0793   0.0082  -0.0605  (Å; length 5.080)
b =  -2.2535   9.1008  -0.0465  (Å; length 9.376)
c =  -0.3887  -4.4125  10.1637  (Å; length 11.087)
element  fractional position   moment (μB)
V        0.5442 0.2771 0.1018  +0.80
V        0.4875 0.4143 0.5734  +0.80
V        0.1570 0.5421 0.0458  +0.79
V        0.6277 0.8518 0.7641  +0.79
V        0.5314 0.9937 0.3997  +0.80

Collinear spin orders in r²SCAN+U, polymorph S6: the lowest 14 of 38, each against parallel spins in its own supercell (rows of the matrix on the primitive cell)
supercell    spins       above parallel (meV a primitive cell)  gap (eV)
100/010/001  uuddu       -3.020                                 3.38
100/010/001  uddud       -2.870                                 3.39
200/010/001  uduudduddu  -2.160                                 3.39
100/011/002  uddudduudu  -2.147                                 3.40
100/010/002  udduuduudd  -2.064                                 3.40
100/010/001  udduu       -2.062                                 3.39
100/020/001  uuddudduud  -2.042                                 3.39
101/011/002  uudduuddud  -2.005                                 3.41
100/010/001  uuddd       -1.962                                 3.39
100/010/002  uuddddduuu  -1.957                                 3.39
100/011/002  uuddudduud  -1.880                                 3.39
200/010/001  uuddudduud  -1.784                                 3.36
100/010/001  uuduu       -1.491                                 3.35
100/010/001  udddd       -1.378                                 3.37
